# A swap for F1-1: K16CaPb11Br32O4

Its self-consistent runs, the preliminary ones and those for corrections included. Energies and band edges depend on the cutoff and k-points, and different programs and functionals share no zero. A gap that is reported also takes in k-points off these meshes
| Program | Functional | Cutoff (eV) | Cell | Å³/atom | k-points | Energy (eV) | Band edges on its mesh (eV) | Pressure (GPa) | Largest force (eV/Å) |
| --- | --- | --- | --- | --- | --- | --- | --- | --- | --- |
| Our DFT code | r2scan+rvv10 | 500 | K16Ca1Pb11O4Br32 | 32.108 | 6 | −249274.17803 | 2.8985 6.6004 | −0.064 | 0.0623 |
| Our DFT code | r2scan+rvv10 | 500 | K16Ca1Pb11O4Br32 | 32.051 | 6 | −249274.18086 | 2.9261 6.6212 | 0.000 | 0.0096 |
| Our DFT code | r2scan+rvv10 | 500 | K16Ca1Pb11O4Br32 | 32.051 | 14 | −249274.18110 | 2.9388 6.6137 | −0.000 | 0.0096 |
| Our DFT code | r2scan+rvv10 | 500 | K16Pb11Ca1O4Br32 | 32.051 | 3 | −249274.10846 | 2.8537 6.5078 | −0.075 | 0.0065 |
| Our DFT code | r2scan+rvv10 (spin) | 500 | K16Pb11Ca1O4Br32 | 32.051 | 3 | −249274.10846 | 2.8537 6.5078 | −0.075 | 0.0065 |
| Our DFT code | r2scan+rvv10 | 500 | K16Pb11Ca1O4Br32 | 32.051 | 3 | −249274.02372 | 3.0022 6.5118 | −0.013 | 0.0182 |
| Our DFT code | r2scan+rvv10 (spin) | 500 | K16Pb11Ca1O4Br32 | 32.051 | 3 | −249274.02372 | 3.0023 6.5118 | −0.013 | 0.0182 |
| Our DFT code | r2scan+rvv10 | 500 | K16Pb11Ca1O4Br32 | 32.051 | 3 | −249274.13598 | 2.8238 6.5357 | 0.027 | 0.0079 |
| Our DFT code | r2scan+rvv10 (spin) | 500 | K16Pb11Ca1O4Br32 | 32.051 | 3 | −249274.13598 | 2.8238 6.5357 | 0.027 | 0.0079 |
| Our DFT code | r2scan+rvv10 | 500 | K16Ca1Pb11O4Br32 | 32.051 | 7 | −249274.18115 | 2.9245 6.6294 | −0.000 | 0.0096 |
| Our DFT code | r2scan+rvv10 | 500 | K16Ca1Pb11O4Br32 | 32.051 | 6 | −249274.18086 | 2.9261 6.6212 |  |  |
| Our DFT code | r2scan+rvv10 | 500 | K16Ca1Pb11O4Br32 | 32.051 | 3 | −249274.18193 | 2.9052 6.5822 | −0.000 | 0.0098 |
| Our DFT code | r2scan+rvv10 | 500 | K16Pb11Ca1O4Br32 | 32.051 | 7 | −249274.13562 | 2.8625 6.5304 | 0.027 | 0.0079 |
| Our DFT code | r2scan+rvv10 | 500 | K16Pb11Ca1O4Br32 | 32.051 | 7 | −249274.10775 | 2.8515 6.5002 | −0.075 | 0.0066 |
| Our DFT code | r2scan+rvv10 | 500 | K16Pb11Ca1O4Br32 | 32.051 | 7 | −249274.02285 | 3.0263 6.5118 | −0.013 | 0.0181 |
| Our DFT code | r2scan+rvv10 | 500 | K16Ca1Pb11O4Br32 | 32.051 | 3 | −249274.18172 | 2.9065 6.5832 | 0.002 | 0.0153 |
| Our DFT code | r2scan+rvv10 | 500 | K16Ca1Pb11O4Br32 | 32.051 | 7 | −249274.18092 | 2.9253 6.6288 | 0.002 | 0.0155 |
